# The study of a defect for S39: TaVCu18As3PO24

Its self-consistent runs, the preliminary ones and those for corrections included. Energies and band edges depend on the cutoff and k-points, and different programs and functionals share no zero. A gap that is reported also takes in k-points off these meshes
| Program | Functional | Cutoff (eV) | Cell | Å³/atom | k-points | Energy (eV) | Band edges on its mesh (eV) | Pressure (GPa) | Largest force (eV/Å) |
| --- | --- | --- | --- | --- | --- | --- | --- | --- | --- |
| Our DFT code | r2scan+rvv10 | 500 | Cu18Ta1V1As3P1O24 | 11.461 | 10 | −161178.63420 | 11.0910 11.6870 | −0.349 | 0.1338 |
| Our DFT code | r2scan+rvv10 | 500 | Cu18Ta1V1As3P1O24 | 11.444 | 19 | −161178.63816 | 11.1160 11.7247 | −0.000 | 0.0004 |
| Our DFT code | r2scan+rvv10 | 500 | Cu18Ta1V1As3P1O24 | 11.444 | 52 | −161178.63825 | 11.1160 11.7247 | −0.000 | 0.0004 |
| Our DFT code | r2scan+rvv10 | 500 | Cu18Ta1V1As3P1O24 | 11.444 | 42 | −161178.63826 | 11.1160 11.7247 | −0.001 | 0.0004 |
| Our DFT code | r2scan (the frozen core as stored) | 500 | Cu18Ta1V1As3P1O24 | 11.444 | 10 | −161212.05613 | 11.1333 11.7542 | 1.430 | 0.0847 |
| Our DFT code | r2scan (the frozen core as stored) | 500 | Cu18Ta1V1As3P1O24 | 11.444 | 42 | −161212.05637 | 11.1333 11.7542 | 1.431 | 0.0847 |
| Our DFT code | r2scan (the frozen core as stored) | 500 | Cu18Ta1V1As3P1O24 | 11.444 | 42 | −161212.05637 | 11.1333 11.7542 |  |  |
| Our DFT code | hse06 (the frozen core as stored) | 500 | Cu18Ta1V1As3P1O24 | 11.444 | 6 | −161008.42787 | 10.2608 11.9248 |  |  |
| Our DFT code | r2scan (the frozen core as stored) | 500 | Cu18Ta1V1As3P1O24 | 11.444 | 19 | −161212.05627 | 11.1333 11.7542 | 1.431 | 0.0848 |
| VASP | r2scan | 420 | Cu18Ta1V1As3P1O24 | 11.444 | 19 | −506.56841 |  | −0.028 | 0.2854 |
| VASP | r2scan+rvv10 | 420 | Cu18Ta1V1As3P1O24 | 11.444 | 19 | −495.78590 |  | −1.380 | 0.3249 |
| Our DFT code | r2scan | 500 | Cu18Ta1V1As3P1O24 | 11.444 | 10 | −161212.01115 | 11.1352 11.7563 | 1.494 | 0.0645 |
| Our DFT code | r2scan | 500 | Cu18Ta1V1As3P1O24 | 11.444 | 42 | −161212.01139 | 11.1352 11.7563 | 1.494 | 0.0644 |
| Our DFT code | r2scan | 500 | Cu18Ta1V1As3P1O24 | 11.444 | 26 | −161212.01135 | 11.1352 11.7563 |  |  |
| Our DFT code | r2scan | 500 | Cu18Ta1V1As3P1O24 | 11.444 | 42 | −161212.01139 | 11.1352 11.7563 |  |  |
| VASP | r2scan+rvv10 | 420 | As2 | 28.398 | 133 | −29.14226 |  | −0.436 | 0.1242 |
| VASP | r2scan+rvv10 | 420 | Cu1 | 11.438 | 145 | −10.53634 |  | −1.909 | 0.0000 |
| VASP | r2scan+rvv10 | 420 | P4 | 20.719 | 50 | −35.57264 |  | −1.224 | 0.0404 |
| VASP | r2scan+rvv10 | 420 | Ta1 | 18.044 | 104 | −48.41503 |  | −0.911 | 0.0000 |
| VASP | r2scan+rvv10 | 420 | V1 | 13.261 | 145 | −13.81436 |  | −1.153 | 0.0000 |
| Our DFT code | r2scan+rvv10 (spin) | 500 | Cu2O2 | 10.677 | 57 | −14394.76346 |  | −0.861 | 0.0010 |
| Our DFT code | r2scan+rvv10 (spin) | 500 | Cu2O2 | 10.639 | 113 | −14394.76567 |  | 0.013 | 0.0058 |
| Our DFT code | r2scan+rvv10 | 420 | Cu2O2 | 10.639 | 116 | −14394.61875 |  | −0.837 | 0.0085 |
| Our DFT code | r2scan+rvv10 (spin) | 420 | Cu2O2 | 10.639 | 116 | −14394.74760 |  | −0.038 | 0.0060 |
| Our DFT code | r2scan+rvv10 (spin) | 420 | Cu2O2 | 10.639 | 197 | −14394.79561 |  | −0.301 | 0.0039 |
| Our DFT code | r2scan+rvv10 (spin) | 420 | Cu4O4 | 10.639 | 63 | −28789.59860 | 11.5809 11.6480 | −0.049 | 0.0031 |
| Our DFT code | r2scan+rvv10 (spin) | 420 | Cu2O2 | 10.639 | 116 | −14394.74801 |  | 0.006 | 0.0059 |
| Our DFT code | r2scan+rvv10 (spin) | 420 | Cu4O4 | 10.639 | 63 | −28789.58501 | 11.6084 11.6329 | −0.007 | 0.0051 |
| Our DFT code | r2scan+rvv10 (spin) | 420 | Cu4O4 | 10.639 | 126 | −28789.64014 | 11.3686 11.5744 | −0.217 | 0.1967 |
| Our DFT code | r2scan+rvv10 (spin) | 420 | Cu2O2 | 10.639 | 141 | −14394.74738 |  | 0.007 | 0.0058 |
| Our DFT code | r2scan+rvv10 (spin) | 420 | Cu8O8 | 10.639 | 39 | −57579.21928 | 11.3600 11.5350 | −0.270 | 0.0107 |
| Our DFT code | r2scan+rvv10 (spin) | 420 | Cu4O4 | 10.639 | 58 | −28789.65001 | 11.1925 11.5934 | −0.168 | 0.0147 |
| Our DFT code | r2scan+rvv10 (spin) | 500 | Cu4O4 | 10.548 | 58 | −28789.72328 | 11.4913 11.7866 | 0.111 | 0.0037 |
| Our DFT code | r2scan+rvv10 (spin) | 500 | Cu4O4 | 10.548 | 58 | −28789.72328 | 11.4913 11.7866 | 0.111 | 0.0039 |
| Our DFT code | r2scan+rvv10 | 500 | Cu2O2 | 10.606 | 113 | −14394.64089 |  | −0.002 | 0.0035 |
| Our DFT code | r2scan+rvv10 (spin) | 500 | Cu4O4 | 10.548 | 232 | −28789.72357 | 11.4911 11.8297 | 0.110 | 0.0035 |
| Our DFT code | r2scan+rvv10 (spin) | 420 | Cu2O2 | 10.570 | 116 | −14394.73988 |  | 0.726 | 0.0159 |
| Our DFT code | r2scan+rvv10 (spin) | 420 | Cu2O2 | 10.570 | 197 | −14394.79371 |  | 0.435 | 0.0055 |
| Our DFT code | r2scan+rvv10 (spin) | 420 | Cu4O4 | 10.570 | 74 | −28789.57677 |  | 0.727 | 0.0077 |
| Our DFT code | r2scan+rvv10 (spin) | 420 | Cu2O2 | 10.570 | 134 | −14394.74013 |  | 0.751 | 0.0156 |
| Our DFT code | r2scan+rvv10 (spin) | 420 | Cu4O4 | 10.570 | 126 | −28789.66872 | 11.4874 11.7596 | 0.427 | 0.1784 |
| Our DFT code | r2scan+rvv10 (spin) | 420 | Cu2O2 | 10.570 | 141 | −14394.73978 |  | 0.771 | 0.0134 |
| Our DFT code | r2scan+rvv10 (spin) | 420 | Cu4O4 | 10.570 | 74 | −28789.58942 | 11.6953 11.7007 | 0.689 | 0.0128 |
| Our DFT code | r2scan+rvv10 (spin) | 500 | Cu6As4O16 | 11.381 | 16 | −68313.68118 | 8.2210 8.9155 | −1.575 | 0.5636 |
| Our DFT code | r2scan+rvv10 (spin) | 500 | Cu6As4O16 | 11.236 | 16 | −68313.75444 | 8.3588 9.1564 | 0.105 | 0.0425 |
| Our DFT code | r2scan+rvv10 (spin) | 500 | Cu6As4O16 | 11.236 | 64 | −68313.75455 | 8.3587 9.1437 | 0.105 | 0.0425 |
| Our DFT code | r2scan+rvv10 | 420 | Cu6As4O16 | 11.236 | 20 | −68311.76482 |  | 0.671 | 0.5764 |
| Our DFT code | r2scan+rvv10 (spin) | 420 | Cu6As4O16 | 11.236 | 20 | −68313.64728 | 8.3607 9.1496 | 0.116 | 0.0430 |
| Our DFT code | r2scan+rvv10 (spin) | 420 | Cu6As4O16 | 11.236 | 26 | −68313.73673 | 8.2924 9.5666 | 0.142 | 0.1410 |
| Our DFT code | r2scan+rvv10 (spin) | 420 | Cu6As4O16 | 11.236 | 26 | −68313.68107 | 8.2790 9.4309 | 0.105 | 0.0703 |
| Our DFT code | r2scan+rvv10 (spin) | 420 | Cu6As4O16 | 11.236 | 20 | −68313.69575 | 8.3695 9.2074 | 0.146 | 0.1443 |
| Our DFT code | r2scan+rvv10 (spin) | 500 | Cu6As4O16 | 11.236 | 71 | −68313.84400 | 8.3195 9.5618 | 0.131 | 0.1396 |
| Our DFT code | r2scan+rvv10 (spin) | 500 | V2Cu2O6 | 9.872 | 18 | −22506.50227 | 11.3245 12.1177 | −3.004 | 0.2328 |
| Our DFT code | r2scan+rvv10 | 500 | V2Cu2O6 | 9.752 | 18 | −22506.51991 | 11.5737 12.3789 | −0.003 | 0.0062 |
| Our DFT code | r2scan+rvv10 | 500 | V2Cu2O6 | 9.752 | 90 | −22506.51995 | 11.5949 12.3181 | −0.003 | 0.0062 |
| Our DFT code | r2scan+rvv10 (spin) | 420 | V2Cu2O6 | 9.752 | 23 | −22506.47655 | 11.6050 12.3312 | 0.029 | 0.0088 |
| Our DFT code | r2scan+rvv10 | 420 | V2Cu2O6 | 9.752 | 23 | −22506.47655 | 11.6049 12.3318 | 0.028 | 0.0089 |
| Our DFT code | r2scan+rvv10 | 500 | V2Cu2O6 | 9.752 | 74 | −22506.51996 | 11.5946 12.3199 | −0.003 | 0.0062 |
| Our DFT code | r2scan+rvv10 (spin) | 500 | Ta2P2O10 | 11.914 | 12 | −27096.38346 | 5.5766 10.1528 | −1.009 | 0.0946 |
| Our DFT code | r2scan+rvv10 | 500 | Ta2P2O10 | 11.682 | 9 | −27096.41270 | 5.8601 10.3689 | 0.057 | 0.0229 |
| Our DFT code | r2scan+rvv10 | 500 | Ta2P2O10 | 11.682 | 39 | −27096.41583 | 5.9006 10.3201 | 0.057 | 0.0192 |
| Our DFT code | r2scan+rvv10 (spin) | 500 | Ta4O10 | 11.979 | 21 | −45466.35352 | 8.3860 12.0713 | −1.392 | 0.0730 |
| Our DFT code | r2scan+rvv10 | 500 | Ta4O10 | 11.823 | 16 | −45466.36896 | 8.5740 12.3549 | 0.137 | 0.0364 |
| Our DFT code | r2scan+rvv10 | 500 | Ta4O10 | 11.823 | 72 | −45466.36889 | 8.5740 12.3001 | 0.137 | 0.0364 |
| Our DFT code | r2scan+rvv10 (spin) | 500 | Ta12O29 | 13.975 | 9 | −135827.33269 |  | −0.988 | 0.5481 |
| Our DFT code | r2scan+rvv10 | 500 | Ta12O29 | 13.864 | 14 | −135827.45267 |  | −0.013 | 0.0054 |
| Our DFT code | r2scan+rvv10 (spin) | 420 | Ta12O29 | 13.864 | 14 | −135827.31121 |  | −0.001 | 0.0079 |
| Our DFT code | r2scan+rvv10 | 420 | Ta12O29 | 13.864 | 14 | −135827.31117 |  | −0.001 | 0.0073 |
| Our DFT code | r2scan+rvv10 (spin) | 420 | Ta12O29 | 13.864 | 14 | −135827.31292 |  | 0.006 | 0.0253 |
| Our DFT code | r2scan+rvv10 (spin) | 420 | Ta12O29 | 13.864 | 14 | −135827.31292 |  | 0.006 | 0.0254 |
| Our DFT code | r2scan+rvv10 (spin) | 420 | Ta12O29 | 13.864 | 14 | −135827.31122 |  | −0.001 | 0.0079 |
| Our DFT code | r2scan+rvv10 (spin) | 420 | Ta12O29 | 13.864 | 14 | −135827.31122 |  | −0.001 | 0.0080 |
| Our DFT code | r2scan+rvv10 | 500 | Ta12O29 | 13.864 | 56 | −135827.45867 |  | −0.019 | 0.0355 |
| Our DFT code | r2scan+rvv10 (spin) | 500 | Ta9O21 | 13.830 | 8 | −101442.12285 |  | −1.323 | 0.7183 |
| Our DFT code | r2scan+rvv10 (spin) | 500 | Ta9O21 | 13.797 | 12 | −101442.16089 |  | 0.019 | 0.0193 |
| Our DFT code | r2scan+rvv10 | 420 | Ta9O21 | 13.797 | 12 | −101442.02540 |  | −0.012 | 0.0695 |
| Our DFT code | r2scan+rvv10 (spin) | 420 | Ta9O21 | 13.797 | 12 | −101442.05705 |  | 0.032 | 0.0171 |
| Our DFT code | r2scan+rvv10 (spin) | 420 | Ta9O21 | 13.797 | 12 | −101442.05705 |  | 0.032 | 0.0170 |
| Our DFT code | r2scan+rvv10 (spin) | 420 | Ta9O21 | 13.797 | 15 | −101442.05705 |  | 0.032 | 0.0171 |
| Our DFT code | r2scan+rvv10 (spin) | 420 | Ta9O21 | 13.797 | 18 | −101442.05705 |  | 0.032 | 0.0171 |
| Our DFT code | r2scan+rvv10 (spin) | 500 | Ta9O21 | 13.797 | 48 | −101442.16171 |  | 0.007 | 0.0327 |

Its other runs
| Program | Run | Functional | Cutoff or basis | Atoms | k-mesh | Charge | Energy (eV) | Levels round the gap (eV) |
| --- | --- | --- | --- | --- | --- | --- | --- | --- |
| VASP | supercell | pbesol | 300 eV | 96 | one point |  | −581.39941 | 5.376 5.428 6.056 6.128 |
| VASP | supercell | pbesol | 300 eV | 97 | one point | -2 | −575.92184 | 5.655 5.728 6.094 6.246 |
| VASP | supercell | pbesol | 300 eV | 97 | one point | -2 | −576.13473 | 5.584 5.934 6.100 6.229 |
| VASP | supercell | pbesol | 300 eV | 97 | one point |  | −587.00059 | 5.374 5.418 5.441 6.096 |
| VASP | supercell | pbesol | 300 eV | 97 | one point |  | −586.68679 | 5.393 5.424 5.476 6.105 |
| VASP | supercell | pbesol | 300 eV | 97 | one point |  | −586.96371 | 5.361 5.378 5.439 6.109 |
| VASP | supercell | pbesol | 300 eV | 97 | one point |  | −587.96535 | 5.457 5.505 5.741 6.107 |
| VASP | supercell | pbesol | 300 eV | 97 | one point |  | −585.01561 | 5.354 5.401 5.458 6.154 |
| VASP | supercell | pbesol | 300 eV | 97 | one point |  | −587.10440 | 5.360 5.381 6.091 6.250; 5.397 5.428 5.505 5.520 |
| VASP | supercell | pbesol | 300 eV | 97 | one point | +2 | −597.75599 | 5.253 5.277 5.318 5.340 |
| VASP | supercell | pbesol | 300 eV | 97 | one point | +2 | −597.42311 | 5.249 5.272 5.309 5.372 |
| VASP | supercell | pbesol | 300 eV | 97 | one point | +2 | −597.59825 | 5.207 5.254 5.269 5.342 |
| VASP | supercell | pbesol | 300 eV | 97 | one point | +2 | −598.78850 | 5.308 5.340 5.343 5.701 |
| VASP | supercell | pbesol | 300 eV | 97 | one point | +2 | −595.15071 | 5.309 5.318 5.367 5.963 |
| VASP | supercell | pbesol | 300 eV | 97 | one point | -1 | −582.26075 | 5.544 5.641 6.113 6.234; 5.537 5.571 6.112 6.132 |
| VASP | supercell | pbesol | 300 eV | 97 | one point | -1 | −582.24380 | 5.549 5.719 6.096 6.218; 5.566 5.596 6.098 6.205 |
| VASP | supercell | pbesol | 300 eV | 97 | one point | +1 | −593.45359 | 5.357 5.363 5.711 6.090; 5.399 5.427 5.459 5.711 |
| VASP | supercell | pbesol | 300 eV | 97 | one point | +1 | −592.15385 | 5.304 5.338 5.399 6.091; 5.311 5.351 5.436 5.556 |
| VASP | supercell | pbesol | 300 eV | 97 | one point | +1 | −592.15081 | 5.275 5.322 6.075 6.209; 5.328 5.361 5.389 5.459 |
| VASP | supercell | r2scan+rvv10 | 420 eV | 96 | one point |  | −991.55433 | 5.109 5.156 6.074 6.119 |
| VASP | supercell | r2scan+rvv10 | 420 eV | 97 | one point | -2 | −987.43590 | 5.351 5.870 6.065 6.179 |
| VASP | supercell | r2scan+rvv10 | 420 eV | 97 | one point |  | −998.89180 | 5.181 5.224 5.520 6.127 |
| VASP | supercell | r2scan+rvv10 | 420 eV | 97 | one point | +2 | −1007.58202 | 4.969 4.993 5.028 5.089 |
| VASP | supercell | r2scan+rvv10 | 420 eV | 97 | one point | -1 | −993.55351 | 5.250 5.299 6.119 6.203; 5.289 5.482 6.120 6.142 |
| VASP | supercell | r2scan+rvv10 | 420 eV | 97 | one point | +1 | −1002.78861 | 4.986 5.031 6.074 6.219; 5.114 5.152 5.191 5.259 |
| VASP | supercell | pbesol | 300 eV | 96 | one point |  | −581.39068 | 5.377 5.437 6.053 6.126 |
| VASP | supercell | r2scan+rvv10 | 420 eV | 97 | one point |  | −998.72577 | 5.162 5.199 5.255 6.134 |
